# A search for the first reaction for S2: SbWS4F

Its self-consistent runs, the preliminary ones and those for corrections included. Energies and band edges depend on the cutoff and k-points, and different programs and functionals share no zero
| Program | Functional | Cutoff (eV) | Cell | Å³/atom | k-points | Energy (eV) | Pressure (GPa) | Largest force (eV/Å) |
| --- | --- | --- | --- | --- | --- | --- | --- | --- |
| VASP | r2scan+rvv10 (spin) | 500 | Sb2F6 | 16.070 | 14 | −87.51771 |  | 0.1620 |
| VASP | r2scan+rvv10 | 600 | Sb2F6 | 15.511 | 12 | −87.50099 | 0.106 | 0.0139 |
| VASP | r2scan+rvv10 | 600 | Sb2F6 | 15.511 | 40 | −87.50166 | 0.017 | 0.0180 |
| VASP | r2scan+rvv10 (spin) | 500 | Sb8S12 | 25.811 | 8 | −302.90917 |  | 0.1099 |
| VASP | r2scan+rvv10 | 600 | Sb8S12 | 24.864 | 4 | −302.88709 | 0.018 | 0.0070 |
| VASP | r2scan+rvv10 | 600 | Sb8S12 | 24.864 | 15 | −302.95015 | 0.030 | 0.0532 |
| VASP | r2scan+rvv10 (spin) | 500 | W2S4 | 19.171 | 14 | −143.04155 |  | 0.0315 |
| VASP | r2scan+rvv10 | 600 | W2S4 | 18.110 | 10 | −143.10322 | 0.025 | 0.0097 |
| VASP | r2scan+rvv10 | 600 | W2S4 | 18.110 | 28 | −143.10229 | 0.127 | 0.0099 |
| VASP | r2scan+rvv10 (spin) | 500 | Pt1S2 | 19.402 | 17 | −68.05644 |  | 0.0086 |
| VASP | r2scan+rvv10 | 600 | Pt1S2 | 18.527 | 12 | −68.07517 | −0.058 | 0.0000 |
| VASP | r2scan+rvv10 | 600 | Pt1S2 | 18.527 | 56 | −68.07016 | 0.062 | 0.0050 |
| VASP | r2scan+rvv10 (spin) | 500 | Sb4S8 | 25.787 | 9 | −166.90517 |  | 0.1315 |
| VASP | r2scan+rvv10 | 600 | Sb4S8 | 23.854 | 7 | −167.01836 | −0.020 | 0.0215 |
| VASP | r2scan+rvv10 | 600 | Sb4S8 | 24.094 | 7 | −167.02868 | 0.018 | 0.0099 |
| VASP | r2scan+rvv10 | 600 | Sb4S8 | 24.094 | 25 | −167.04871 | 0.034 | 0.0494 |
| VASP | r2scan+rvv10 (spin) | 500 | W1S2 | 19.002 | 14 | −71.52361 |  | 0.0375 |
| VASP | r2scan+rvv10 | 600 | W1S2 | 18.151 | 10 | −71.54559 | −0.013 | 0.0080 |
| VASP | r2scan+rvv10 | 600 | W1S2 | 18.151 | 49 | −71.54742 | 0.073 | 0.0129 |
